# Thermal expansion and heat capacity: NaB4SbF16, polymorph S59

The nominal charges in NaB4SbF16 are Na +1, B +3, Sb +3 and F -1.

The phonons here are calculated in the learned interatomic potential that was used for the structure search.

## Polymorph S59

The structure (P2_1, 44 atoms) was taken from DFT and relaxed again in the learned potential, since phonons need a structure at rest in the forces that are used. Its volume went from 12.208 to 12.736 Å³ per atom, a change of 4.3%, and the furthest that an atom moved within the cell was 0.289 Å. The conventional cell is then a = 6.832, b = 9.007 and c = 9.594 Å, with α = 90.0°, β = 108.4° and γ = 90.0°.

The force constants come from moving each of the 44 atoms of the primitive cell by ±0.02 Å along three axes, in a supercell of 3168 atoms. On a mesh of 10×6×6 wave vectors, which avoids Γ, the frequencies reach 44.55 THz and average 12.94 THz. As interpolated, the lowest is imaginary, at 0.49i THz, and the 0.09% of the modes that are imaginary or under 0.1 THz are left out of every sum.

The softest interpolated modes were calculated again in supercells that hold their wave vectors, which are given in the conventional cell's reciprocal axes.

| q | Atoms in the supercell | Lowest mode as interpolated (THz) | Calculated directly (THz) |
| --- | --- | --- | --- |
| (1/2, 0, 0) | 88 | 0.52i | 0.51i |

The harmonic modes give the following.

| T (K) | Heat capacity at a fixed cell (J/(K mol of atoms)) | Vibrational entropy (J/(K mol of atoms)) |
| --- | --- | --- |
| 50 | 6.08 | 4.27 |
| 100 | 10.03 | 9.85 |
| 150 | 12.59 | 14.42 |
| 200 | 14.62 | 18.33 |
| 250 | 16.25 | 21.78 |
| 300 | 17.57 | 24.86 |
| 350 | 18.65 | 27.65 |
| 400 | 19.54 | 30.21 |
| 450 | 20.28 | 32.55 |
| 500 | 20.89 | 34.72 |
| 600 | 21.83 | 38.62 |
| 700 | 22.49 | 42.03 |
| 800 | 22.97 | 45.07 |
| 900 | 23.33 | 47.80 |
| 1000 | 23.60 | 50.27 |

As a test, six supercells were drawn from the harmonic phonons' own distribution of displacements, with zero-point motion. This is the rms force that the harmonic constants miss in them, as a share of the whole, at the first of 100, 300 and 600 K where it passes 40%. The test's supercell is smaller than the phonons', and has harmonic constants of its own. A large share need not shift an element's mean frequency much.

| T (K) | All atoms of S59 | B | F | Na | Sb |
| --- | --- | --- | --- | --- | --- |
| 100 | 34% | 26% | 41% | 36% | 30% |
| 300 | 68% | 40% | 77% | 56% | 58% |

Polymorph S59's thermal expansion couldn't be calculated. To first order, warming to 300 K would strain it by 1.5% in the mean and 4.2% along one direction, and that theory is used only up to 1.7% and 3%. On the 10×6×6 mesh that gives the expansion, which can miss softer modes between its points, its lowest interpolated branch reaches 0.49i THz, and so soft a branch can make the strains from warming far too large. With the force constants interpolated between the supercell's own wave vectors, S59 has imaginary modes down to 0.52i THz, which are left out of any sum that meets them. At q = (1/2, 0, 0) in the conventional cell's reciprocal axes, interpolation gives 0.52i THz, and a supercell that holds that wave vector gives 0.51i THz. So the structure may distort when cold, and values that hang on the lowest modes are unsure. In S59 68% of the rms force at 300 K isn't harmonic, so its values at that temperature and above are rough. For F in S59 41% of the rms force isn't harmonic at 100 K, so that element's motion is rough from there. No separate long-range electric term is added to the phonons, so the splitting of longitudinal from transverse optical modes is missing at Γ and rough near it. Values above room temperature assume that the phase survives.
